# Thermal expansion and heat capacity: Ti6Sn2PbBr36, polymorph F3

The nominal charges in Ti6Sn2PbBr36 are Ti +4, Sn +4, Pb +4 and Br -1.

The phonons here are calculated in the learned interatomic potential that was used for the structure search.

Polymorph F3 is an ensemble of orderings. The values are for ordering F3-28 (P1, 45 atoms), ordering F3-1 (P1, 45 atoms), ordering F3-55 (P1, 45 atoms) and ordering F3-78 (P1, 45 atoms), which stand for 41%, 30%, 18% and 10% of its weight at 300 K, each for itself and for any uncalculated orderings that are assigned to it. Its values are their averages with those weights, scaled to add up to one, at every temperature, and a spread is their weighted standard deviation. Each is a periodic ordering, so disorder within a crystal isn't included.

## Ordering F3-28

The ordering (P1, 45 atoms) was taken from DFT and relaxed again in the learned potential, since phonons need a structure at rest in the forces that are used. Its volume went from 35.092 to 34.161 Å³ per atom, a change of −2.7%, and the furthest that an atom moved within the cell was 0.072 Å. The conventional cell is then a = 10.356, b = 11.344 and c = 13.817 Å, with α = 75.9°, β = 77.7° and γ = 89.5°.

The force constants come from moving each of the 45 atoms of the primitive cell by ±0.02 Å along three axes, in a supercell of 1170 atoms whose shortest repeat is 36.7 Å. On a mesh of 8×8×6 wave vectors, which avoids Γ, the frequencies reach 12.27 THz and average 3.81 THz. As interpolated, the lowest is imaginary, at 0.05i THz, and the 0.01% of the modes that are imaginary or under 0.1 THz are left out of every sum.

The softest interpolated modes were calculated again in supercells that hold their wave vectors, which are given in the conventional cell's reciprocal axes.

| q | Atoms in the supercell | Lowest mode as interpolated (THz) | Calculated directly (THz) |
| --- | --- | --- | --- |
| (−1/18, −1/18, 1/9) | 810 | 0.06i | 0.14 |

## Ordering F3-1

The ordering (P1, 45 atoms) was taken from DFT and relaxed again in the learned potential, since phonons need a structure at rest in the forces that are used. Its volume went from 35.093 to 34.147 Å³ per atom, a change of −2.7%, and the furthest that an atom moved within the cell was 0.122 Å. The conventional cell is then a = 10.356, b = 11.328 and c = 13.825 Å, with α = 76.0°, β = 77.8° and γ = 89.5°.

The force constants come from moving each of the 45 atoms of the primitive cell by ±0.02 Å along three axes, in a supercell of 1170 atoms whose shortest repeat is 36.7 Å. On a mesh of 8×8×6 wave vectors, which avoids Γ, the frequencies reach 12.27 THz and average 3.81 THz. As interpolated, the lowest is imaginary, at 0.04i THz, and the 0.01% of the modes that are imaginary or under 0.1 THz are left out of every sum.

The softest interpolated modes were calculated again in supercells that hold their wave vectors, which are given in the conventional cell's reciprocal axes.

| q | Atoms in the supercell | Lowest mode as interpolated (THz) | Calculated directly (THz) |
| --- | --- | --- | --- |
| (−1/20, −1/20, 1/10) | 900 | 0.06i | 0.13 |

## Ordering F3-55

The ordering (P1, 45 atoms) was taken from DFT and relaxed again in the learned potential, since phonons need a structure at rest in the forces that are used. Its volume went from 35.119 to 34.191 Å³ per atom, a change of −2.6%, and the furthest that an atom moved within the cell was 0.083 Å. The conventional cell is then a = 10.367, b = 11.343 and c = 13.798 Å, with α = 76.1°, β = 77.9° and γ = 89.5°.

The force constants come from moving each of the 45 atoms of the primitive cell by ±0.02 Å along three axes, in a supercell of 1170 atoms whose shortest repeat is 36.8 Å. On a mesh of 8×8×6 wave vectors, which avoids Γ, the frequencies reach 12.26 THz and average 3.81 THz. As interpolated, the lowest is imaginary, at 0.02i THz, and the 0.01% of the modes that are imaginary or under 0.1 THz are left out of every sum.

## Ordering F3-78

The ordering (P1, 45 atoms) was taken from DFT and relaxed again in the learned potential, since phonons need a structure at rest in the forces that are used. Its volume went from 35.175 to 34.213 Å³ per atom, a change of −2.7%, and the furthest that an atom moved within the cell was 0.081 Å. The conventional cell is then a = 10.365, b = 11.347 and c = 13.810 Å, with α = 76.0°, β = 77.9° and γ = 89.5°.

The force constants come from moving each of the 45 atoms of the primitive cell by ±0.02 Å along three axes, in a supercell of 1170 atoms whose shortest repeat is 36.8 Å. On a mesh of 8×8×6 wave vectors, which avoids Γ, the frequencies reach 12.28 THz and average 3.81 THz. As interpolated, the lowest is imaginary, at 0.03i THz, and the 0.01% of the modes that are imaginary or under 0.1 THz are left out of every sum.

The harmonic modes give the following.

| T (K) | Heat capacity at a fixed cell (J/(K mol of atoms)) | Vibrational entropy (J/(K mol of atoms)) |
| --- | --- | --- |
| 50 | 14.58 | 13.50 |
| 100 | 18.80 | 25.11 |
| 150 | 21.03 | 33.20 |
| 200 | 22.33 | 39.44 |
| 250 | 23.12 | 44.51 |
| 300 | 23.61 | 48.78 |
| 350 | 23.93 | 52.44 |
| 400 | 24.15 | 55.65 |
| 450 | 24.31 | 58.50 |
| 500 | 24.42 | 61.07 |
| 600 | 24.57 | 65.54 |
| 700 | 24.67 | 69.33 |
| 800 | 24.73 | 72.63 |
| 900 | 24.77 | 75.55 |
| 1000 | 24.81 | 78.16 |

As a test, six supercells were drawn from the harmonic phonons' own distribution of displacements, with zero-point motion. This is the rms force that the harmonic constants miss in them, as a share of the whole, at the first of 100, 300 and 600 K where it passes 40%. The test's supercell is smaller than the phonons', and has harmonic constants of its own. A large share need not shift an element's mean frequency much.

| T (K) | All atoms of ordering F3-28 | Sn | Br | Ti | Pb |
| --- | --- | --- | --- | --- | --- |
| 300 | 39% | 29% | 44% | 33% | 32% |
| 600 | 55% | 39% | 60% | 45% | 42% |

| T (K) | All atoms of ordering F3-1 | Ti | Br | Sn | Pb |
| --- | --- | --- | --- | --- | --- |
| 300 | 38% | 31% | 44% | 29% | 33% |
| 600 | 53% | 44% | 58% | 39% | 39% |

| T (K) | All atoms of ordering F3-55 | Ti | Br | Pb | Sn |
| --- | --- | --- | --- | --- | --- |
| 300 | 39% | 32% | 44% | 35% | 26% |
| 600 | 52% | 41% | 58% | 40% | 41% |

| T (K) | All atoms of ordering F3-78 | Ti | Br | Pb | Sn |
| --- | --- | --- | --- | --- | --- |
| 300 | 37% | 29% | 43% | 32% | 28% |
| 600 | 56% | 41% | 63% | 43% | 44% |

Ordering F3-28's thermal expansion couldn't be calculated. To first order, warming to 300 K would strain it by 2.0% in the mean and 2.2% along one direction, and that theory is used only up to 1.7% and 3%. On the 8×8×6 mesh that gives the expansion, which can miss softer modes between its points, its lowest interpolated branch reaches 0.05i THz, and so soft a branch can make the strains from warming far too large. Ordering F3-1's thermal expansion couldn't be calculated. To first order, warming to 300 K would strain it by 2.0% in the mean and 2.3% along one direction, and that theory is used only up to 1.7% and 3%. On the 8×8×6 mesh that gives the expansion, which can miss softer modes between its points, its lowest interpolated branch reaches 0.04i THz, and so soft a branch can make the strains from warming far too large. Ordering F3-55's thermal expansion couldn't be calculated. To first order, warming to 300 K would strain it by 2.0% in the mean and 2.4% along one direction, and that theory is used only up to 1.7% and 3%. On the 8×8×6 mesh that gives the expansion, which can miss softer modes between its points, its lowest interpolated branch reaches 0.02i THz, and so soft a branch can make the strains from warming far too large. Ordering F3-78's thermal expansion couldn't be calculated. To first order, warming to 300 K would strain it by 2.0% in the mean and 2.4% along one direction, and that theory is used only up to 1.7% and 3%. On the 8×8×6 mesh that gives the expansion, which can miss softer modes between its points, its lowest interpolated branch reaches 0.03i THz, and so soft a branch can make the strains from warming far too large. With the force constants interpolated between the supercell's own wave vectors, ordering F3-28 has imaginary modes down to 0.06i THz, which are left out of any sum that meets them. At q = (−1/18, −1/18, 1/9) in the conventional cell's reciprocal axes, interpolation gives 0.06i THz, and a supercell that holds that wave vector gives 0.14 THz. So that mode is an artefact of the interpolation. With the force constants interpolated between the supercell's own wave vectors, ordering F3-1 has imaginary modes down to 0.06i THz, which are left out of any sum that meets them. At q = (−1/20, −1/20, 1/10) in the conventional cell's reciprocal axes, interpolation gives 0.06i THz, and a supercell that holds that wave vector gives 0.13 THz. So that mode is an artefact of the interpolation. With the force constants interpolated between the supercell's own wave vectors, ordering F3-55 has imaginary modes down to 0.02i THz, which are left out of any sum that meets them. They may be artefacts of that interpolation. With the force constants interpolated between the supercell's own wave vectors, ordering F3-78 has imaginary modes down to 0.03i THz, which are left out of any sum that meets them. They may be artefacts of that interpolation. In ordering F3-28 55% of the rms force at 600 K isn't harmonic, so its values at that temperature and above are rough. For Br in ordering F3-28 44% of the rms force isn't harmonic at 300 K, so that element's motion is rough from there. In ordering F3-1 53% of the rms force at 600 K isn't harmonic, so its values at that temperature and above are rough. For Br in ordering F3-1 44% of the rms force isn't harmonic at 300 K, so that element's motion is rough from there. In ordering F3-55 52% of the rms force at 600 K isn't harmonic, so its values at that temperature and above are rough. For Br in ordering F3-55 44% of the rms force isn't harmonic at 300 K, so that element's motion is rough from there. In ordering F3-78 56% of the rms force at 600 K isn't harmonic, so its values at that temperature and above are rough. For Br in ordering F3-78 43% of the rms force isn't harmonic at 300 K, so that element's motion is rough from there. No separate long-range electric term is added to the phonons, so the splitting of longitudinal from transverse optical modes is missing at Γ and rough near it. Values above room temperature assume that the phase survives.
